# Searches of neighbouring compositions: Rb3Er2Cl3O12

DFT here is VASP in r²SCAN+rVV10. “The potential” is a learned interatomic potential.

ErClO5, as DFT relaxed it:
P1; a 3.717, b 6.446, c 21.044, α 89.7, β 89.9, γ 90.0
Er 0.632 0.207 0.933
Er 0.132 0.707 0.933
Er 0.131 0.371 0.067
Er 0.631 0.871 0.067
Cl 0.130 0.036 0.149
Cl 0.631 0.536 0.149
Cl 0.632 0.541 0.850
Cl 0.133 0.042 0.851
O 0.046 0.149 0.555
O 0.491 0.746 0.555
O 0.992 0.810 0.445
O 0.635 0.016 0.291
O 0.654 0.728 0.604
O 0.631 0.833 0.278
O 0.157 0.421 0.275
O 0.040 0.332 0.567
O 0.631 0.204 0.040
O 0.132 0.373 0.960
O 0.142 0.552 0.709
O 0.532 0.155 0.671
O 0.031 0.410 0.328
O 0.540 0.409 0.444
O 0.660 0.148 0.724
O 0.548 0.226 0.432
O 0.150 0.835 0.395
O 0.130 0.735 0.721
O 0.632 0.873 0.960
O 0.131 0.705 0.040
Er has 4 O at 2.22–2.25 Å; O–O contacts of 1.21 Å.

The relaxation of ErClO5 on the coarser k-mesh, printed by the script:
step   energy/eV  volume/Å³  force/(eV/Å)  pressure/GPa  cycles
   1  -316.11233    520.486        0.3048        -0.565      25
   2  -316.12805    510.124        0.3028        -0.258      17
   3  -316.14374    504.223        0.0383         0.013      16

VASP's OSZICAR for ErClO5, on the final 6×4×1 k-mesh:
       N       E                     dE             d eps       ncg     rms          rms(c)
DAV:   1     0.361308049576E+04    0.36131E+04   -0.72572E+04  7944   0.168E+03
DAV:   2     0.651676700461E+03   -0.29614E+04   -0.28254E+04  9964   0.841E+02
DAV:   3    -0.178417833706E+03   -0.83009E+03   -0.77813E+03 12836   0.381E+02
DAV:   4    -0.343807473605E+03   -0.16539E+03   -0.15326E+03 13800   0.215E+02
DAV:   5    -0.370472957561E+03   -0.26665E+02   -0.22543E+02 13768   0.686E+01
DAV:   6    -0.376736524203E+03   -0.62636E+01   -0.56563E+01 13688   0.300E+01    0.683E+01
DAV:   7    -0.317271797025E+03    0.59465E+02   -0.28470E+01 13216   0.278E+01    0.523E+01
DAV:   8    -0.317388336710E+03   -0.11654E+00   -0.58061E+01 13232   0.451E+01    0.243E+01
DAV:   9    -0.317882581514E+03   -0.49424E+00   -0.73485E+00 13152   0.135E+01    0.230E+01
DAV:  10    -0.315989035724E+03    0.18935E+01   -0.10283E+01 12808   0.196E+01    0.109E+01
DAV:  11    -0.316147260903E+03   -0.15823E+00   -0.18220E+00 12760   0.670E+00    0.210E+00
DAV:  12    -0.316156596563E+03   -0.93357E-02   -0.13337E-01 13616   0.259E+00    0.184E+00
DAV:  13    -0.316144575480E+03    0.12021E-01   -0.89492E-02 13248   0.188E+00    0.559E-01
DAV:  14    -0.316148513304E+03   -0.39378E-02   -0.21129E-02 13128   0.784E-01    0.282E-01
DAV:  15    -0.316148636425E+03   -0.12312E-03   -0.33279E-03 13688   0.338E-01    0.155E-01
DAV:  16    -0.316147732445E+03    0.90398E-03   -0.16350E-03 13016   0.201E-01    0.116E-01
DAV:  17    -0.316146724086E+03    0.10084E-02   -0.10042E-03 13048   0.152E-01    0.456E-02
DAV:  18    -0.316146176661E+03    0.54742E-03   -0.44921E-04 12152   0.124E-01    0.428E-02
DAV:  19    -0.316145886320E+03    0.29034E-03   -0.18977E-04 11624   0.855E-02    0.381E-02
DAV:  20    -0.316145486343E+03    0.39998E-03   -0.25054E-04 11864   0.132E-01    0.324E-02
DAV:  21    -0.316145414146E+03    0.72196E-04   -0.21596E-04 12208   0.816E-02    0.197E-02
DAV:  22    -0.316145376726E+03    0.37420E-04   -0.27109E-05  7992   0.543E-02    0.121E-02
DAV:  23    -0.316145363521E+03    0.13205E-04   -0.43368E-05  8544   0.429E-02    0.962E-03
DAV:  24    -0.316145369345E+03   -0.58231E-05   -0.28677E-05  6992   0.476E-02
   1 F= -.31614537E+03 E0= -.31614537E+03  d E =-.149959E-26  mag=    16.0000

ErClO4, as DFT relaxed it:
P1; a 7.439, b 7.443, c 18.238, α 79.3, β 89.3, γ 60.0
Er 0.149 0.985 0.585
Er 0.774 0.244 0.427
Er 0.649 0.985 0.585
Er 0.274 0.244 0.427
Er 0.649 0.485 0.585
Er 0.274 0.744 0.427
Er 0.149 0.485 0.585
Er 0.774 0.744 0.427
Cl 0.916 0.468 0.330
Cl 0.008 0.262 0.682
Cl 0.008 0.761 0.682
Cl 0.915 0.968 0.330
Cl 0.415 0.968 0.330
Cl 0.507 0.761 0.682
Cl 0.507 0.263 0.681
Cl 0.416 0.467 0.330
O 0.807 0.170 0.553
O 0.116 0.059 0.459
O 0.616 0.059 0.459
O 0.807 0.671 0.553
O 0.072 0.156 0.999
O 0.997 0.604 0.019
O 0.927 0.547 0.855
O 0.567 0.303 0.162
O 0.920 0.801 0.168
O 0.830 0.464 0.842
O 0.082 0.143 0.170
O 0.859 0.029 0.822
O 0.315 0.619 0.852
O 0.974 0.333 0.162
O 0.613 0.488 0.001
O 0.183 0.530 0.018
O 0.307 0.671 0.553
O 0.616 0.559 0.459
O 0.116 0.559 0.459
O 0.307 0.170 0.553
O 0.575 0.664 0.972
O 0.507 0.103 0.983
O 0.451 0.986 0.831
O 0.108 0.700 0.173
O 0.470 0.212 0.170
O 0.278 0.062 0.853
O 0.527 0.767 0.121
O 0.412 0.445 0.837
O 0.888 0.984 0.890
O 0.534 0.732 0.189
O 0.119 0.974 0.023
O 0.651 0.066 0.025
Er has 4 O at 2.22–2.25 Å; O–O contacts of 1.21 Å.

The relaxation of ErClO4 on the coarser k-mesh, printed by the script:
step   energy/eV  volume/Å³  force/(eV/Å)  pressure/GPa  cycles
   1  -585.78633    891.056        0.3118        -0.701      29
   2  -585.81549    878.379        0.3104        -0.501      17
   3  -585.84378    865.906        0.1885        -0.266      17
   4  -585.85731    858.987        0.0385        -0.011      15
   5  -585.85703    855.667        0.0229         0.009      17

VASP's OSZICAR for ErClO4, on the final 4×4×2 k-mesh:
       N       E                     dE             d eps       ncg     rms          rms(c)
DAV:   1     0.664808742613E+04    0.66481E+04   -0.12043E+05 18912   0.172E+03
DAV:   2     0.135907227654E+04   -0.52890E+04   -0.50418E+04 23688   0.879E+02
DAV:   3    -0.197041761034E+03   -0.15561E+04   -0.14470E+04 31416   0.417E+02
DAV:   4    -0.597874486268E+03   -0.40083E+03   -0.36858E+03 34088   0.257E+02
DAV:   5    -0.669733523941E+03   -0.71859E+02   -0.63913E+02 32824   0.107E+02
DAV:   6    -0.687272676936E+03   -0.17539E+02   -0.14737E+02 34376   0.350E+01    0.963E+01
DAV:   7    -0.587736155479E+03    0.99537E+02   -0.74462E+01 31672   0.307E+01    0.734E+01
DAV:   8    -0.588612643647E+03   -0.87649E+00   -0.12556E+02 31776   0.499E+01    0.346E+01
DAV:   9    -0.590422580320E+03   -0.18099E+01   -0.19482E+01 32344   0.177E+01    0.341E+01
DAV:  10    -0.586830362051E+03    0.35922E+01   -0.48186E+00 32200   0.110E+01    0.170E+01
DAV:  11    -0.585827401220E+03    0.10030E+01   -0.17040E+01 31160   0.175E+01    0.651E+00
DAV:  12    -0.585870345260E+03   -0.42944E-01   -0.22895E+00 32760   0.684E+00    0.306E+00
DAV:  13    -0.585888994384E+03   -0.18649E-01   -0.16331E-01 32976   0.159E+00    0.284E+00
DAV:  14    -0.585929499522E+03   -0.40505E-01   -0.54072E-02 33560   0.100E+00    0.396E+00
DAV:  15    -0.585881548204E+03    0.47951E-01   -0.98246E-02 31152   0.172E+00    0.171E+00
DAV:  16    -0.585878200584E+03    0.33476E-02   -0.91101E-02 32688   0.920E-01    0.615E-01
DAV:  17    -0.585878329468E+03   -0.12888E-03   -0.51406E-03 31576   0.252E-01    0.571E-01
DAV:  18    -0.585878461133E+03   -0.13166E-03   -0.60851E-04 27616   0.929E-02    0.573E-01
DAV:  19    -0.585879824535E+03   -0.13634E-02   -0.11292E-02 31560   0.527E-01    0.550E-01
DAV:  20    -0.585878233961E+03    0.15906E-02   -0.51744E-03 31448   0.251E-01    0.572E-01
DAV:  21    -0.585875889326E+03    0.23446E-02   -0.49697E-03 30536   0.225E-01    0.563E-01
DAV:  22    -0.585875396113E+03    0.49321E-03   -0.16710E-03 31480   0.133E-01    0.523E-01
DAV:  23    -0.585874389433E+03    0.10067E-02   -0.10697E-03 27760   0.144E-01    0.515E-01
DAV:  24    -0.585873673693E+03    0.71574E-03   -0.62574E-03 31672   0.359E-01    0.502E-01
DAV:  25    -0.585874135782E+03   -0.46209E-03   -0.20809E-03 32568   0.172E-01    0.511E-01
DAV:  26    -0.585874661789E+03   -0.52601E-03   -0.80664E-04 30568   0.133E-01    0.505E-01
DAV:  27    -0.585875217849E+03   -0.55606E-03   -0.75634E-04 28328   0.115E-01    0.534E-01
DAV:  28    -0.585874693495E+03    0.52435E-03   -0.10658E-04 21816   0.662E-02    0.470E-01
DAV:  29    -0.585874119947E+03    0.57355E-03   -0.54786E-04 24976   0.677E-02    0.393E-01
DAV:  30    -0.585873317113E+03    0.80283E-03   -0.85041E-04 25504   0.121E-01    0.275E-01
DAV:  31    -0.585873079884E+03    0.23723E-03   -0.19589E-04 22336   0.659E-02    0.240E-01
DAV:  32    -0.585872852955E+03    0.22693E-03   -0.32841E-04 23352   0.883E-02    0.172E-01
DAV:  33    -0.585872724151E+03    0.12880E-03   -0.42752E-04 25192   0.909E-02    0.118E-01
DAV:  34    -0.585872705307E+03    0.18843E-04   -0.16135E-04 23272   0.617E-02    0.105E-01
DAV:  35    -0.585872717038E+03   -0.11730E-04   -0.43844E-05 17872   0.374E-02
   1 F= -.58587272E+03 E0= -.58587272E+03  d E =-.224138E-22  mag=    24.0000

ErClO2, as DFT relaxed it:
P1; a 6.453, b 11.193, c 12.536, α 81.5, β 76.3, γ 90.0
Er 0.675 0.770 0.384
Er 0.402 0.564 0.618
Er 0.901 0.731 0.618
Er 0.175 0.603 0.384
Er 0.675 0.437 0.384
Er 0.401 0.231 0.618
Er 0.902 0.398 0.618
Er 0.175 0.270 0.384
Er 0.675 0.103 0.384
Er 0.401 0.898 0.618
Er 0.901 0.064 0.618
Er 0.175 0.937 0.384
Cl 0.408 0.461 0.241
Cl 0.169 0.707 0.761
Cl 0.908 0.293 0.241
Cl 0.670 0.541 0.761
Cl 0.407 0.127 0.242
Cl 0.170 0.374 0.761
Cl 0.908 0.960 0.241
Cl 0.669 0.207 0.761
Cl 0.408 0.794 0.241
Cl 0.168 0.041 0.761
Cl 0.907 0.627 0.242
Cl 0.668 0.874 0.761
O 0.487 0.595 0.432
O 0.788 0.174 0.012
O 0.361 0.297 0.003
O 0.383 0.027 0.998
O 0.979 0.164 0.994
O 0.090 0.572 0.570
O 0.987 0.762 0.432
O 0.590 0.739 0.570
O 0.487 0.262 0.432
O 0.792 0.903 0.003
O 0.292 0.932 0.003
O 0.479 0.673 0.995
O 0.883 0.809 0.997
O 0.090 0.239 0.570
O 0.987 0.429 0.432
O 0.590 0.406 0.570
O 0.487 0.929 0.432
O 0.861 0.538 0.003
O 0.289 0.657 0.011
O 0.473 0.385 0.997
O 0.972 0.451 0.998
O 0.090 0.906 0.571
O 0.987 0.095 0.432
O 0.589 0.072 0.571
Er has 4 O at 2.23–2.24 Å; O–O contacts of 1.21 Å.

The relaxation of ErClO2 on the coarser k-mesh, printed by the script:
step   energy/eV  volume/Å³  force/(eV/Å)  pressure/GPa  cycles
   1  -739.12887    891.746         0.323        -1.019       5
   2  -739.15881      879.9        0.3254        -0.761      15
   3  -739.20577    864.463        0.0402        -0.076      15
   4  -739.20749    867.384        0.0172         0.002      14
   5   -739.1972    876.492        0.0641          0.04      16
   6  -739.20714    869.455        0.0098        -0.024      15

VASP's OSZICAR for ErClO2, on the final 4×2×2 k-mesh:
       N       E                     dE             d eps       ncg     rms          rms(c)
DAV:   1    -0.739246172133E+03   -0.73925E+03   -0.19135E-04 12728   0.726E-02    0.119E-02
DAV:   2    -0.739246176435E+03   -0.43012E-05   -0.45560E-05  9540   0.403E-02    0.922E-03
DAV:   3    -0.739246177659E+03   -0.12242E-05   -0.14118E-05  9480   0.297E-02    0.987E-03
DAV:   4    -0.739246178175E+03   -0.51603E-06   -0.79573E-06  9488   0.257E-02    0.425E-03
DAV:   5    -0.739246178747E+03   -0.57248E-06   -0.56471E-06  9232   0.201E-02
   1 F= -.73924618E+03 E0= -.73924618E+03  d E =-.167967E-30  mag=    12.0000

RbErO3, as DFT relaxed it:
P-1; a 3.437, b 9.416, c 10.135, α 101.1, β 99.3, γ 90.0
Rb 2i 0.483 0.315 0.464
Rb 2i 0.379 0.884 0.280
Er 2i 0.220 0.843 0.937
Er 2i 0.320 0.475 0.147
O 2i 0.242 0.614 0.983
O 2i 0.124 0.368 0.734
O 2i 0.342 0.247 0.191
O 2i 0.212 0.074 0.920
O 2i 0.010 0.938 0.522
O 2i 0.909 0.501 0.325
Rb has 8 or 9 O at 2.68–3.18 Å; Er has 6 or 8 O at 2.21–2.46 Å; O–O contacts of 1.33–1.47 Å.

The relaxation of RbErO3 on the coarser k-mesh, printed by the script:
step   energy/eV  volume/Å³  force/(eV/Å)  pressure/GPa  cycles
   1  -316.73906    316.116        0.6071        -0.151       5
   2  -316.72088     322.47        0.5958        -1.333      35
   3  -316.73906    316.116        0.6065        -0.151       5
   4   -316.7208     322.47        0.5965        -1.369      38
   5  -316.81711    316.768        0.1155         0.151      31
   6  -316.81962    317.925        0.0699        -0.135      28
   7  -316.82278    317.407        0.0396         0.006      33
   8  -316.82292    317.385        0.0215         0.009      30
   9   -316.8232    317.477        0.0032          0.02      35

VASP's OSZICAR for RbErO3, on the final 10×4×4 k-mesh:
       N       E                     dE             d eps       ncg     rms          rms(c)
DAV:   1    -0.316848701979E+03   -0.31685E+03   -0.23658E-04 61180   0.993E-02    0.787E-02
DAV:   2    -0.316848703749E+03   -0.17697E-05   -0.42075E-05 43980   0.444E-02    0.921E-02
DAV:   3    -0.316848706542E+03   -0.27934E-05   -0.49851E-06 28190   0.303E-02    0.106E-01
DAV:   4    -0.316848702092E+03    0.44506E-05   -0.57425E-06 25730   0.271E-02    0.738E-02
DAV:   5    -0.316848701351E+03    0.74104E-06   -0.25651E-06 22710   0.211E-02
   1 F= -.31684870E+03 E0= -.31682326E+03  d E =-.508765E-01  mag=     1.9990

ErClO, as DFT relaxed it:
R-3m; a 3.726, b 3.726, c 27.842, α 90.0, β 90.0, γ 120.0
Er 6c 0.000 0.000 0.717
Cl 6c 0.000 0.000 0.888
O 6c 0.667 0.333 0.970
Er has 16 neighbours at 2.23–3.73 Å; Cl has 3 neighbours at 2.76 Å; O has 4 neighbours at 2.23–2.24 Å.

The relaxation of ErClO on the coarser k-mesh, printed by the script:
step   energy/eV  volume/Å³  force/(eV/Å)  pressure/GPa  cycles
   1  -111.56793    116.011        0.1074        -1.892       9
   2  -111.58025    113.697        0.1072        -1.416      10
   3   -111.5878     110.41         0.019         0.203      10
   4   -111.5888    111.554        0.0083         0.109      11

VASP's OSZICAR for ErClO, on the final 7×7×3 k-mesh:
       N       E                     dE             d eps       ncg     rms          rms(c)
DAV:   1    -0.111585138811E+03   -0.11159E+03   -0.13317E+00  6576   0.148E+01    0.264E+00
DAV:   2    -0.111588542894E+03   -0.34041E-02   -0.41934E-02  5008   0.139E+00    0.162E+00
DAV:   3    -0.111589094795E+03   -0.55190E-03   -0.84469E-03  6824   0.943E-01    0.171E-01
DAV:   4    -0.111589130773E+03   -0.35978E-04   -0.10287E-03  6800   0.249E-01    0.103E-01
DAV:   5    -0.111589119737E+03    0.11036E-04   -0.79536E-05  6280   0.792E-02    0.367E-02
DAV:   6    -0.111589119549E+03    0.18783E-06   -0.20938E-05  6544   0.324E-02    0.165E-02
DAV:   7    -0.111589120822E+03   -0.12723E-05   -0.16672E-06  3432   0.192E-02
   1 F= -.11158912E+03 E0= -.11158912E+03  d E =-.375111E-15

O, as DFT relaxed it:
C2/m; a 5.628, b 3.272, c 4.215, α 90.0, β 121.6, γ 90.0
O 4i 0.521 0.500 0.156
O–O contacts of 1.21 Å.

The relaxation of O on the coarser k-mesh, printed by the script:
step  energy/eV  volume/Å³  force/(eV/Å)  pressure/GPa  cycles
   1    -11.602     37.096        1.6861          -3.3      19
   2   -11.6032     36.359        1.6812        -3.323      12
   3   -11.6108     32.084        1.4125         -2.62      13
   4  -11.61164     31.813        1.3278         3.004      12
   5  -11.62405     36.474        0.3525        -0.935      14
   6  -11.62739     34.811        0.1658        -0.515      12
   7  -11.62689     31.366        0.0635          0.44      13
   8  -11.63092     33.064        0.2554        -0.515      13
   9  -11.63252     32.194          0.31        -0.506      11
  10  -11.63317      32.34        0.2846         0.635      12
  11  -11.63546     32.888        0.1296        -0.302      12
  12  -11.63578     32.996        0.1049        -0.259      11
  13  -11.63597     33.188        0.0408        -0.013      12
  14  -11.63599     33.132        0.0681        -0.212      12
  15  -11.63602     33.067        0.0033        -0.077      12

VASP's OSZICAR for O, on the final 13×12×9 k-mesh:
       N       E                     dE             d eps       ncg     rms          rms(c)
DAV:   1     0.924235187546E+02    0.92424E+02   -0.59968E+03 53452   0.733E+02
DAV:   2    -0.907791549631E+01   -0.10150E+03   -0.86574E+02 66642   0.289E+02
DAV:   3    -0.157691580353E+02   -0.66912E+01   -0.65895E+01 77135   0.691E+01
DAV:   4    -0.158821616989E+02   -0.11300E+00   -0.11291E+00 70098   0.115E+01
DAV:   5    -0.158847937027E+02   -0.26320E-02   -0.26316E-02 74327   0.192E+00
DAV:   6    -0.158848735420E+02   -0.79839E-04   -0.79832E-04 71868   0.349E-01    0.607E+00
DAV:   7    -0.115517171239E+02    0.43332E+01   -0.76151E-01 62070   0.124E+01    0.411E+00
DAV:   8    -0.116418191329E+02   -0.90102E-01   -0.29687E-01 72993   0.553E+00    0.193E+00
DAV:   9    -0.116138669820E+02    0.27952E-01   -0.87754E-02 82262   0.281E+00    0.983E-01
DAV:  10    -0.116348087841E+02   -0.20942E-01   -0.29323E-02 63256   0.196E+00    0.320E-01
DAV:  11    -0.116356508221E+02   -0.84204E-03   -0.21245E-03 70067   0.524E-01    0.127E-01
DAV:  12    -0.116357506184E+02   -0.99796E-04   -0.32597E-04 62289   0.226E-01    0.687E-02
DAV:  13    -0.116358714025E+02   -0.12078E-03   -0.10593E-04 60684   0.107E-01    0.123E-02
DAV:  14    -0.116358758479E+02   -0.44454E-05   -0.63748E-06 76452   0.201E-02    0.783E-03
DAV:  15    -0.116358775286E+02   -0.16807E-05   -0.58867E-06 61994   0.245E-02    0.395E-03
DAV:  16    -0.116358774535E+02    0.75158E-07   -0.82432E-07 63200   0.829E-03
   1 F= -.11635877E+02 E0= -.11635877E+02  d E =-.857000E-19  mag=     2.0000

RbErO2, as DFT relaxed it:
R-3m; a 3.422, b 3.422, c 19.386, α 90.0, β 90.0, γ 120.0
Rb 3a 0.000 0.000 0.000
Er 3b 0.667 0.333 0.833
O 6c 0.000 0.000 0.775
Rb has 6 O at 2.88 Å; Er has 6 O at 2.28 Å.

The relaxation of RbErO2 on the coarser k-mesh, printed by the script:
step  energy/eV  volume/Å³  force/(eV/Å)  pressure/GPa  cycles
   1  -73.31762     67.325        0.0559        -2.442       9
   2  -73.32981     65.545        0.0088         0.156      12

VASP's OSZICAR for RbErO2, on the final 8×8×4 k-mesh:
       N       E                     dE             d eps       ncg     rms          rms(c)
DAV:   1    -0.734070261248E+02   -0.73407E+02   -0.70450E-01  4764   0.123E+01    0.771E+00
DAV:   2    -0.733306376645E+02    0.76388E-01   -0.25020E-01  5592   0.587E+00    0.676E+00
DAV:   3    -0.733298766191E+02    0.76105E-03   -0.16602E-02  4524   0.128E+00    0.298E+00
DAV:   4    -0.733300633700E+02   -0.18675E-03   -0.59839E-03  5876   0.524E-01    0.186E+00
DAV:   5    -0.733300638856E+02   -0.51560E-06   -0.33888E-04  3912   0.128E-01    0.177E+00
DAV:   6    -0.733301272371E+02   -0.63352E-04   -0.80606E-05  6080   0.680E-02    0.227E+00
DAV:   7    -0.733299889233E+02    0.13831E-03   -0.10411E-03  5592   0.210E-01    0.121E-01
DAV:   8    -0.733299930747E+02   -0.41514E-05   -0.10544E-04  4692   0.715E-02    0.257E-01
DAV:   9    -0.733299906145E+02    0.24601E-05   -0.13504E-05  5720   0.279E-02    0.352E-01
DAV:  10    -0.733299843337E+02    0.62808E-05   -0.70871E-06  4912   0.251E-02    0.177E-01
DAV:  11    -0.733299830815E+02    0.12522E-05   -0.13882E-05  5936   0.230E-02    0.906E-02
DAV:  12    -0.733299823030E+02    0.77845E-06   -0.12412E-06  2876   0.793E-03
   1 F= -.73329982E+02 E0= -.73329982E+02  d E =-.149564E-12

RbO2, as DFT relaxed it:
Immm; a 3.830, b 4.296, c 6.928, α 90.0, β 90.0, γ 90.0
Rb 2a 0.000 0.000 0.000
O 4i 0.500 0.500 0.904
Rb has 10 O at 2.80–2.95 Å; O–O contacts of 1.34 Å.

The relaxation of RbO2 on the coarser k-mesh, printed by the script:
step  energy/eV  volume/Å³  force/(eV/Å)  pressure/GPa  cycles
   1  -30.27722     57.406        0.0166        -0.348      23
   2  -30.27929     56.265        0.0084         0.198      16
   3  -30.33139     56.283        0.0427         0.711      15
   4  -30.33723     56.823        0.0544         0.435      15
   5  -30.35071     57.297        0.0107         0.045      13
   6  -30.35483     56.996        0.0042         0.045      15

VASP's OSZICAR for RbO2, on the final 10×9×10 k-mesh:
       N       E                     dE             d eps       ncg     rms          rms(c)
DAV:   1     0.161180069166E+03    0.16118E+03   -0.10443E+04 24096   0.923E+02
DAV:   2    -0.244212999346E+02   -0.18560E+03   -0.16476E+03 34360   0.364E+02
DAV:   3    -0.387885116247E+02   -0.14367E+02   -0.14183E+02 33584   0.916E+01
DAV:   4    -0.395761702931E+02   -0.78766E+00   -0.78534E+00 43832   0.209E+01
DAV:   5    -0.395951486162E+02   -0.18978E-01   -0.18952E-01 34280   0.267E+00
DAV:   6    -0.395962824395E+02   -0.11338E-02   -0.11336E-02 43312   0.410E-01    0.860E+01
DAV:   7    -0.306397447514E+02    0.89565E+01   -0.30325E+00 36448   0.999E+00    0.870E+00
DAV:   8    -0.304328477575E+02    0.20690E+00   -0.34758E-01 46568   0.549E+00    0.986E+00
DAV:   9    -0.303502945656E+02    0.82553E-01   -0.27317E-01 37616   0.424E+00    0.698E+00
DAV:  10    -0.303447313824E+02    0.55632E-02   -0.20305E-01 36736   0.333E+00    0.357E+00
DAV:  11    -0.303454453981E+02   -0.71402E-03   -0.90443E-02 35320   0.226E+00    0.151E+00
DAV:  12    -0.303519177550E+02   -0.64724E-02   -0.16405E-02 33216   0.132E+00    0.201E+00
DAV:  13    -0.303535045589E+02   -0.15868E-02   -0.53086E-03 34632   0.712E-01    0.138E+00
DAV:  14    -0.303546664718E+02   -0.11619E-02   -0.35664E-03 39536   0.412E-01    0.145E+00
DAV:  15    -0.303547554881E+02   -0.89016E-04   -0.58918E-04 42072   0.168E-01    0.364E-01
DAV:  16    -0.303548464044E+02   -0.90916E-04   -0.12411E-04 39992   0.832E-02    0.192E-01
DAV:  17    -0.303548864887E+02   -0.40084E-04   -0.81973E-05 35840   0.602E-02    0.259E-01
DAV:  18    -0.303548962048E+02   -0.97161E-05   -0.33740E-05 39904   0.377E-02    0.639E-02
DAV:  19    -0.303548959680E+02    0.23685E-06   -0.17736E-06 37184   0.113E-02
   1 F= -.30354896E+02 E0= -.30354766E+02  d E =-.260723E-03  mag=     0.9999

The lowest of them:
C2/m; a 6.751, b 3.661, c 6.100, α 90.0, β 95.9, γ 90.0
Er 4i 0.818 0.500 0.771
O 4i 0.594 0.500 0.447
O 4i 0.853 0.500 0.146
Er has 7 O at 2.22–2.38 Å; O–O contacts of 1.48 Å.

The lowest of them:
P1; a 3.686, b 6.440, c 25.153, α 95.1, β 93.6, γ 90.0
Er 0.350 0.236 0.689
Er 0.803 0.003 0.578
Er 0.243 0.950 0.435
Er 0.694 0.753 0.319
Er 0.638 0.251 0.188
Er 0.846 0.676 0.679
Er 0.296 0.491 0.560
Er 0.743 0.481 0.437
Er 0.196 0.253 0.324
Er 0.138 0.753 0.186
O 0.846 0.063 0.931
O 0.375 0.821 0.747
O 0.673 0.057 0.889
O 0.383 0.008 0.768
O 0.128 0.076 0.164
O 0.309 0.167 0.593
O 0.840 0.008 0.666
O 0.766 0.089 0.491
O 0.629 0.575 0.166
O 0.732 0.792 0.409
O 0.203 0.929 0.341
O 0.673 0.111 0.269
O 0.881 0.760 0.040
O 0.101 0.684 0.070
O 0.660 0.905 0.238
O 0.383 0.662 0.943
O 0.830 0.468 0.846
O 0.323 0.484 0.951
O 0.932 0.638 0.837
O 0.863 0.394 0.720
O 0.805 0.672 0.583
O 0.334 0.538 0.650
O 0.264 0.654 0.484
O 0.777 0.307 0.516
O 0.234 0.281 0.415
O 0.704 0.433 0.343
O 0.172 0.610 0.268
O 0.560 0.251 0.064
O 0.376 0.139 0.032
O 0.160 0.399 0.240
Er has 5 to 7 O at 2.14–2.58 Å (uncounted ones from 2.61); O–O contacts of 1.21–1.49 Å.

The lowest of them:
Pm; a 5.629, b 4.013, c 23.226, α 90.0, β 91.2, γ 90.0
Er 1b 0.811 0.500 0.189
Er 1a 0.269 0.000 0.129
Er 1b 0.901 0.500 0.041
Er 1a 0.182 0.000 0.278
Er 1b 0.774 0.500 0.530
Er 1a 0.190 0.000 0.460
Er 1b 0.856 0.500 0.368
Er 1a 0.166 0.000 0.611
Er 1b 0.798 0.500 0.874
Er 1a 0.181 0.000 0.795
Er 1b 0.842 0.500 0.703
Er 1a 0.217 0.000 0.947
O 1b 0.999 0.500 0.280
O 1a 0.083 0.000 0.037
O 2c 0.466 0.186 0.215
O 2c 0.611 0.684 0.102
O 1a 0.978 0.000 0.196
O 1b 0.101 0.500 0.123
O 2c 0.486 0.335 0.331
O 1b 0.983 0.500 0.614
O 1a 0.024 0.000 0.369
O 2c 0.421 0.187 0.540
O 2c 0.525 0.669 0.426
O 1a 0.931 0.000 0.533
O 1b 0.019 0.500 0.456
O 2c 0.484 0.334 0.657
O 1b 0.042 0.500 0.950
O 1a 0.013 0.000 0.703
O 2c 0.443 0.187 0.868
O 2c 0.495 0.666 0.751
O 1a 0.953 0.000 0.872
O 1b 0.000 0.500 0.792
O 2c 0.556 0.333 0.983
Er has 6 or 8 O at 2.18–2.48 Å; O–O contacts of 1.32–1.50 Å.

The lowest states of the two searches for Rb3Er2Cl3O4, in the potential:
group  atoms  Å³/atom  meV/atom
P1        48    22.01       0.0
P1        48    22.01       0.0
P1        48    22.02       0.1
P1        48    21.83       0.4
P21       24    23.01       1.1
P-1       24    22.84       3.7
P-1       48    21.94       4.1
P1        48    21.84       4.2
C2        24    23.25       5.8
P1        48    22.02       6.5
P1        48    21.92       6.8
Cm        24    21.71       6.8

The lowest of them:
P1; a 6.919, b 12.556, c 13.668, α 63.7, β 86.1, γ 83.0
Rb 0.016 0.897 0.715
Rb 0.890 0.372 0.497
Rb 0.263 0.363 0.267
Rb 0.275 0.134 0.715
Rb 0.642 0.124 0.490
Rb 0.508 0.609 0.279
Rb 0.511 0.384 0.724
Rb 0.387 0.874 0.494
Rb 0.766 0.853 0.273
Rb 0.751 0.642 0.728
Rb 0.136 0.623 0.499
Rb 0.019 0.106 0.259
Er 0.047 0.248 0.934
Er 0.733 0.501 0.057
Er 0.796 0.016 0.935
Er 0.479 0.230 0.050
Er 0.548 0.791 0.940
Er 0.233 0.959 0.047
Er 0.295 0.518 0.942
Er 0.982 0.724 0.056
Cl 0.390 0.372 0.496
Cl 0.772 0.357 0.277
Cl 0.009 0.391 0.713
Cl 0.141 0.126 0.486
Cl 0.524 0.104 0.273
Cl 0.754 0.144 0.708
Cl 0.890 0.874 0.494
Cl 0.281 0.852 0.275
Cl 0.505 0.895 0.711
Cl 0.633 0.622 0.505
Cl 0.022 0.599 0.284
Cl 0.240 0.646 0.721
O 0.697 0.656 0.088
O 0.042 0.563 0.019
O 0.082 0.094 0.902
O 0.705 0.218 0.924
O 0.476 0.391 0.076
O 0.775 0.134 0.037
O 0.834 0.853 0.906
O 0.510 0.960 0.968
O 0.908 0.333 0.047
O 0.240 0.126 0.069
O 0.542 0.621 0.922
O 0.223 0.830 0.952
O 0.943 0.889 0.082
O 0.300 0.757 0.067
O 0.293 0.357 0.917
O 0.861 0.414 0.943
Rb has 0 to 2 O at 2.67–3.12 Å; Er has 4 to 7 O at 2.13–2.48 Å; O–O contacts of 1.37–1.51 Å.

The lowest states of the two searches for Rb3Er2Cl3O3, in the potential:
group  atoms  Å³/atom  meV/atom
Pm        44    22.66       0.0
Pm        44    22.83       9.1
Cm        44    26.07       9.3
Cm        44    26.10       9.5
Pm        44    26.04      10.6
Pm        44    22.87      11.9
Amm2      11    23.24      37.1
Cc        22    23.41      43.0
Pm        44    26.33      45.0
Pc        22    23.87      46.7
P1        44    26.60      46.9
Cm        44    26.47      47.2

The lowest of them:
Pm; a 7.646, b 3.842, c 33.998, α 90.0, β 93.2, γ 90.0
Rb 1a 0.814 0.000 0.624
Rb 1a 0.845 0.000 0.738
Rb 1a 0.757 0.000 0.395
Rb 1a 0.870 0.000 0.853
Rb 1a 0.785 0.000 0.509
Rb 1a 0.730 0.000 0.285
Rb 1a 0.314 0.000 0.624
Rb 1a 0.343 0.000 0.738
Rb 1a 0.257 0.000 0.394
Rb 1a 0.377 0.000 0.853
Rb 1a 0.285 0.000 0.509
Rb 1a 0.228 0.000 0.278
Er 1b 0.938 0.500 0.041
Er 1a 0.690 0.000 0.119
Er 1a 0.655 0.000 0.979
Er 1b 0.943 0.500 0.190
Er 1b 0.403 0.500 0.041
Er 1a 0.189 0.000 0.115
Er 1a 0.153 0.000 0.971
Er 1b 0.472 0.500 0.190
Cl 1b 0.522 0.500 0.453
Cl 1b 0.639 0.500 0.915
Cl 1b 0.580 0.500 0.683
Cl 1b 0.997 0.500 0.339
Cl 1b 0.550 0.500 0.568
Cl 1b 0.609 0.500 0.798
Cl 1b 0.021 0.500 0.453
Cl 1b 0.137 0.500 0.908
Cl 1b 0.080 0.500 0.683
Cl 1b 0.489 0.500 0.339
Cl 1b 0.050 0.500 0.568
Cl 1b 0.109 0.500 0.798
O 1b 0.696 0.500 0.146
O 1a 0.918 0.000 0.998
O 1a 0.901 0.000 0.077
O 1b 0.717 0.500 0.227
O 1b 0.663 0.500 0.012
O 1a 0.978 0.000 0.160
O 1b 0.181 0.500 0.086
O 1a 0.401 0.000 0.998
O 1a 0.457 0.000 0.077
O 1b 0.214 0.500 0.217
O 1b 0.161 0.500 0.002
O 1a 0.421 0.000 0.160
Rb has 6 to 11 neighbours at 2.75–4.15 Å (uncounted ones from 3.28); Er has 8 to 18 neighbours at 2.06–4.15 Å (uncounted ones from 2.91); Cl has 6 or 8 neighbours at 2.87–3.41 Å (uncounted ones from 3.20, among them O); O has 4 neighbours at 2.06–2.81 Å (uncounted ones from 2.67, among them O).

The lowest states of the two searches for Rb3Er2Cl3O6, in the potential:
group  atoms  Å³/atom  meV/atom
P-1       28    20.68       0.0
P-1       28    20.94       4.7
P-1       56    20.86       4.8
P-1       28    20.79       6.7
C2/c      28    20.59       9.4
P-1       56    22.59      11.3
P1        56    23.09      11.5
P1        56    22.69      11.8
P1        56    22.69      13.3
P1        56    23.25      13.8
P1        56    22.31      14.0
P1        56    22.80      14.6

The lowest of them:
P-1; a 6.491, b 8.192, c 11.585, α 98.2, β 105.8, γ 96.6
Rb 2i 0.188 0.085 0.237
Rb 2i 0.028 0.528 0.215
Rb 2i 0.540 0.774 0.030
Er 2i 0.764 0.143 0.469
Er 2i 0.302 0.404 0.557
Cl 2i 0.967 0.233 0.981
Cl 2i 0.513 0.511 0.199
Cl 2i 0.696 0.109 0.225
O 2i 0.870 0.864 0.501
O 2i 0.491 0.675 0.572
O 2i 0.453 0.965 0.432
O 2i 0.915 0.789 0.385
O 2i 0.040 0.568 0.557
O 2i 0.652 0.378 0.558
Rb has 2 or 3 O at 2.81–4.90 Å (uncounted ones from 3.71); Er has 8 O at 2.23–2.66 Å; O–O contacts of 1.51–1.53 Å.

The lowest of them:
Pm; a 4.237, b 3.589, c 53.214, α 90.0, β 90.2, γ 90.0
Rb 1b 0.465 0.500 0.930
Rb 1a 0.956 0.000 0.684
Rb 1a 0.953 0.000 0.612
Rb 1b 0.463 0.500 0.857
Rb 1b 0.446 0.500 0.438
Rb 1a 0.974 0.000 0.184
Rb 1a 0.972 0.000 0.102
Rb 1b 0.443 0.500 0.366
Er 1b 0.967 0.500 0.987
Er 1a 0.458 0.000 0.741
Er 1a 0.450 0.000 0.535
Er 1b 0.960 0.500 0.781
Er 1b 0.948 0.500 0.495
Er 1a 0.435 0.000 0.250
Er 1a 0.469 0.000 0.026
Er 1b 0.940 0.500 0.289
Cl 1b 0.454 0.500 0.645
Cl 1a 0.961 0.000 0.821
Cl 1a 0.964 0.000 0.891
Cl 1b 0.451 0.500 0.575
Cl 1b 0.474 0.500 0.137
Cl 1a 0.941 0.000 0.329
Cl 1a 0.944 0.000 0.399
Cl 1b 0.471 0.500 0.067
O 1a 0.949 0.000 0.525
O 1b 0.460 0.500 0.771
O 1a 0.789 0.000 0.964
O 1b 0.635 0.500 0.718
O 1b 0.449 0.500 0.513
O 1a 0.959 0.000 0.758
O 1a 0.144 0.000 0.964
O 1b 0.280 0.500 0.718
O 1a 0.969 0.000 0.017
O 1b 0.440 0.500 0.279
O 1a 0.770 0.000 0.472
O 1b 0.597 0.500 0.224
O 1b 0.468 0.500 0.004
O 1a 0.936 0.000 0.266
O 1a 0.124 0.000 0.472
O 1b 0.243 0.500 0.227
Rb has 0 to 4 O at 2.90–4.54 Å (uncounted ones from 3.84); Er has 4 or 8 O at 2.14–2.40 Å; O–O contacts of 1.50–1.51 Å.

The lowest states of the two searches for RbEr2ClO4, in the potential:
group  atoms  Å³/atom  meV/atom
C2        64    17.39       0.0
C2        64    17.39       0.0
P1        64    17.48       1.9
C2        48    17.51       2.1
C2        64    17.25       2.9
P1        64    17.25       2.9
P1        64    17.59       3.3
P1        64    17.49       3.6
F222      32    18.23       3.6
P1        64    17.36       4.5
P1        64    17.56       5.1
P1        64    17.53       6.7

The lowest of them:
C2; a 11.059, b 36.684, c 5.564, α 90.0, β 99.5, γ 90.0
Rb 2a 0.500 0.765 0.000
Rb 2b 0.500 0.519 0.500
Rb 4c 0.250 0.768 0.507
Rb 4c 0.750 0.517 0.000
Rb 2a 0.000 0.768 0.000
Rb 2b 0.000 0.519 0.500
Er 4c 0.616 0.672 0.723
Er 4c 0.869 0.865 0.227
Er 4c 0.381 0.615 0.774
Er 4c 0.131 0.921 0.273
Er 4c 0.120 0.671 0.727
Er 4c 0.369 0.864 0.227
Er 4c 0.881 0.615 0.774
Er 4c 0.631 0.921 0.273
Cl 4c 0.247 0.726 0.009
Cl 2b 0.000 0.810 0.500
Cl 4c 0.250 0.560 0.500
Cl 2a 0.000 0.976 0.000
Cl 2b 0.500 0.810 0.500
Cl 2a 0.500 0.976 0.000
O 4c 0.795 0.826 0.909
O 4c 0.444 0.708 0.612
O 4c 0.295 0.960 0.409
O 4c 0.455 0.575 0.091
O 4c 0.206 0.960 0.591
O 2a 0.500 0.653 0.000
O 2b 0.000 0.899 0.500
O 4c 0.250 0.648 0.499
O 4c 0.250 0.904 0.000
O 2b 0.500 0.632 0.500
O 2a 0.000 0.887 0.000
O 4c 0.250 0.638 0.000
O 4c 0.250 0.882 0.500
O 4c 0.294 0.825 0.909
O 4c 0.955 0.710 0.591
O 4c 0.956 0.576 0.091
O 2a 0.000 0.654 0.000
O 2b 0.500 0.898 0.500
O 2b 0.000 0.632 0.500
O 2a 0.500 0.887 0.000
Rb has 4 O at 3.01–3.15 Å; Er has 6 O at 2.18–2.35 Å; O–O contacts of 1.53 Å.

The lowest states of the two searches for ErClO2, in the potential:
group  atoms  Å³/atom  meV/atom
P1        48    18.58       0.0
P-1       64    18.73       0.0
P-1       32    18.86       0.0
P-1       32    18.86       0.0
P1        32    18.85       0.0
P1        32    18.85       0.0
P-1       48    18.65       0.1
P-1       32    18.90       0.2
P-1       32    18.90       0.2
P-1       48    18.58       0.2
P1        32    18.47       0.2
P1        48    18.81       0.3

The lowest of them:
P1; a 6.490, b 11.241, c 12.703, α 98.5, β 103.2, γ 90.0
Er 0.327 0.230 0.385
Er 0.597 0.435 0.617
Er 0.097 0.269 0.617
Er 0.827 0.397 0.385
Er 0.327 0.563 0.385
Er 0.597 0.769 0.617
Er 0.097 0.602 0.617
Er 0.827 0.730 0.385
Er 0.327 0.897 0.385
Er 0.597 0.102 0.617
Er 0.097 0.935 0.617
Er 0.827 0.063 0.385
Cl 0.598 0.540 0.246
Cl 0.826 0.292 0.757
Cl 0.098 0.707 0.246
Cl 0.326 0.458 0.757
Cl 0.598 0.873 0.246
Cl 0.826 0.626 0.757
Cl 0.098 0.040 0.245
Cl 0.327 0.792 0.757
Cl 0.598 0.207 0.245
Cl 0.827 0.959 0.757
Cl 0.098 0.373 0.246
Cl 0.327 0.125 0.757
O 0.515 0.404 0.433
O 0.212 0.828 0.013
O 0.636 0.703 0.003
O 0.614 0.971 0.997
O 0.023 0.837 0.996
O 0.909 0.427 0.570
O 0.015 0.238 0.433
O 0.409 0.261 0.570
O 0.515 0.738 0.433
O 0.204 0.101 0.002
O 0.705 0.066 0.002
O 0.522 0.327 0.996
O 0.114 0.194 0.996
O 0.909 0.761 0.570
O 0.015 0.571 0.433
O 0.409 0.594 0.570
O 0.515 0.071 0.433
O 0.136 0.464 0.002
O 0.711 0.343 0.012
O 0.526 0.614 0.997
O 0.027 0.551 0.997
O 0.909 0.094 0.570
O 0.015 0.905 0.433
O 0.410 0.927 0.570
Er has 4 O at 2.24–2.26 Å; O–O contacts of 1.21 Å.

The lowest states of the two searches for ErClO4, in the potential:
group  atoms  Å³/atom  meV/atom
P1        48    18.56       0.0
P1        24    18.38       0.5
P1        24    18.64       0.6
P1        24    18.65       0.6
P1        24    18.11       0.8
P21       24    18.08      26.3
P1        24    16.96      72.1
P1        24    16.83      72.8
P1        24    16.90      73.6
P1        24    16.17      91.5
Pca21     24    12.75      93.8
P-1       12    15.99      96.5

The lowest of them:
P1; a 7.482, b 7.484, c 18.770, α 79.5, β 89.4, γ 60.0
Er 0.150 0.984 0.583
Er 0.775 0.242 0.428
Er 0.650 0.984 0.583
Er 0.275 0.242 0.428
Er 0.650 0.484 0.583
Er 0.275 0.742 0.428
Er 0.150 0.484 0.583
Er 0.775 0.742 0.428
Cl 0.916 0.464 0.335
Cl 0.009 0.262 0.676
Cl 0.009 0.761 0.676
Cl 0.916 0.964 0.335
Cl 0.416 0.965 0.335
Cl 0.509 0.762 0.676
Cl 0.508 0.262 0.676
Cl 0.416 0.464 0.335
O 0.808 0.169 0.551
O 0.117 0.057 0.460
O 0.617 0.057 0.460
O 0.808 0.669 0.551
O 0.068 0.163 0.000
O 0.991 0.608 0.019
O 0.919 0.552 0.855
O 0.568 0.300 0.163
O 0.930 0.797 0.167
O 0.825 0.468 0.842
O 0.082 0.146 0.172
O 0.861 0.029 0.821
O 0.315 0.614 0.850
O 0.974 0.334 0.164
O 0.605 0.496 0.002
O 0.176 0.535 0.019
O 0.308 0.669 0.551
O 0.617 0.557 0.460
O 0.117 0.557 0.460
O 0.308 0.169 0.551
O 0.565 0.671 0.973
O 0.507 0.106 0.983
O 0.451 0.989 0.831
O 0.117 0.698 0.173
O 0.472 0.209 0.171
O 0.279 0.064 0.851
O 0.528 0.765 0.125
O 0.413 0.441 0.836
O 0.891 0.984 0.887
O 0.535 0.732 0.190
O 0.113 0.983 0.023
O 0.649 0.068 0.024
Er has 4 O at 2.24–2.26 Å; O–O contacts of 1.21 Å.

The lowest states of the two searches for ErClO5, in the potential:
group  atoms  Å³/atom  meV/atom
P1        28    18.59       0.0
P1        56    18.54       0.1
P1        56    18.38       0.3
P1        56    18.34       0.5
P1        56    18.62       0.6
P1        56    18.58       1.0
P1        28    18.38       1.2
P1        28    17.86      21.1
P1        28    18.31      22.6
P1        42    17.93      23.6
P1        56    18.56      25.9
P1        56    18.58      26.4

The lowest of them:
P1; a 3.737, b 6.487, c 21.472, α 89.4, β 90.0, γ 90.0
Er 0.630 0.208 0.934
Er 0.129 0.708 0.934
Er 0.129 0.371 0.066
Er 0.629 0.870 0.066
Cl 0.129 0.035 0.146
Cl 0.629 0.534 0.145
Cl 0.630 0.544 0.854
Cl 0.130 0.044 0.854
O 0.053 0.147 0.554
O 0.499 0.745 0.556
O 0.999 0.810 0.445
O 0.628 0.013 0.290
O 0.663 0.725 0.604
O 0.624 0.831 0.278
O 0.154 0.420 0.276
O 0.047 0.329 0.565
O 0.629 0.204 0.039
O 0.129 0.374 0.961
O 0.138 0.555 0.710
O 0.530 0.157 0.672
O 0.028 0.408 0.327
O 0.546 0.411 0.446
O 0.658 0.148 0.724
O 0.554 0.229 0.435
O 0.158 0.836 0.396
O 0.126 0.737 0.722
O 0.629 0.874 0.961
O 0.129 0.705 0.039
Er has 4 O at 2.24–2.26 Å; O–O contacts of 1.21 Å.

The lowest states of the two searches for RbErO3, in the potential:
group  atoms  Å³/atom  meV/atom
P-1       20    15.81       0.0
C2/m      20    15.81       0.0
Cm        20    16.04       3.2
Cm        20    16.04       3.2
P1        40    15.98       6.0
P1        40    15.98       6.0
P1        40    16.04      20.4
P1        40    16.03      21.2
P1        40    16.03      26.1
P1        60    16.08      28.6
P1        60    16.16      30.1
P1        40    16.11      31.4

The lowest of them:
P-1; a 3.420, b 9.389, c 10.154, α 100.3, β 99.7, γ 90.0
Rb 2i 0.483 0.316 0.465
Rb 2i 0.391 0.887 0.283
Er 2i 0.218 0.842 0.937
Er 2i 0.326 0.480 0.151
O 2i 0.241 0.615 0.982
O 2i 0.120 0.365 0.740
O 2i 0.345 0.243 0.191
O 2i 0.210 0.074 0.921
O 2i 0.012 0.938 0.523
O 2i 0.911 0.500 0.322
Rb has 8 or 9 O at 2.71–3.20 Å; Er has 6 or 8 O at 2.20–2.40 Å; O–O contacts of 1.34–1.51 Å.
